# A comparison of methods: Cs3ReS3F

The nominal charges in Cs3ReS3F are Cs +1, Re +4, S -2 and F -1.

VASP's OUTCAR for polymorph S1, relaxed in r2SCAN+D3(BJ)
  FREE ENERGIE OF THE ION-ELECTRON SYSTEM (eV)
  ---------------------------------------------------
  free  energy   TOTEN  =      -696.45266260 eV
  energy  without entropy=     -696.45266260  energy(sigma->0) =     -696.45266260
 Edisp (eV)   -3.28019
  in kB      -0.98758    -0.91181    -0.85863     0.00000     0.00000     0.00000
  external pressure =       -0.92 kB  Pullay stress =        0.00 kB
 VOLUME and BASIS-vectors are now :
 -----------------------------------------------------------------------------
  energy-cutoff  :      600.00
  volume of cell :     1004.08
      direct lattice vectors                 reciprocal lattice vectors
    -7.972647859  0.000000000  0.000000000    -0.125428843 -0.059712718 -0.000000000
    -3.986323929  8.373425543  0.000000000     0.000000000  0.119425436  0.000000000
     0.000000000  0.000000000-15.040495359     0.000000000  0.000000000 -0.066487172
  length of vectors
     7.972647859  9.273889895 15.040495359     0.138917254  0.119425436  0.066487172

VASP's OUTCAR for polymorph S1, relaxed in r2SCAN+D4
  FREE ENERGIE OF THE ION-ELECTRON SYSTEM (eV)
  ---------------------------------------------------
  free  energy   TOTEN  =      -695.17616844 eV
  energy  without entropy=     -695.17616844  energy(sigma->0) =     -695.17616844
  Edisp (eV):   -1.98154
  in kB      -0.62784    -0.86447    -0.85313     0.00000     0.00000     0.00000
  external pressure =       -0.78 kB  Pullay stress =        0.00 kB
 VOLUME and BASIS-vectors are now :
 -----------------------------------------------------------------------------
  energy-cutoff  :      600.00
  volume of cell :     1012.69
      direct lattice vectors                 reciprocal lattice vectors
    -8.002335177  0.000000000  0.000000000    -0.124963524 -0.059573772 -0.000000000
    -4.001167589  8.392955225  0.000000000     0.000000000  0.119147544  0.000000000
     0.000000000  0.000000000-15.078053073     0.000000000  0.000000000 -0.066321560
  length of vectors
     8.002335177  9.297905113 15.078053073     0.138437410  0.119147544  0.066321560

VASP's OUTCAR for polymorph S1, relaxed in r2SCAN+rVV10
  FREE ENERGIE OF THE ION-ELECTRON SYSTEM (eV)
  ---------------------------------------------------
  free  energy   TOTEN  =      -684.00537397 eV
  energy  without entropy=     -684.00537397  energy(sigma->0) =     -684.00537397
  in kB      -0.90315    -0.90560    -0.77177     0.00000     0.00000    -0.00344
  external pressure =       -0.86 kB  Pullay stress =        0.00 kB
 VOLUME and BASIS-vectors are now :
 -----------------------------------------------------------------------------
  energy-cutoff  :      600.00
  volume of cell :      992.71
      direct lattice vectors                 reciprocal lattice vectors
    -7.939637334 -0.000000000  0.002285738    -0.125967550  0.000000000 -0.059791071
     3.968011430  0.000000000 -8.359788005    -0.000034442  0.000000000 -0.119636606
    -0.000000000-14.958408966  0.000000000     0.000000000 -0.066852030  0.000000000
  length of vectors
     7.939637663  9.253711158 14.958408966     0.139437427  0.119636611  0.066852030

VASP's OUTCAR for polymorph S2, relaxed in r2SCAN+D3(BJ)
  FREE ENERGIE OF THE ION-ELECTRON SYSTEM (eV)
  ---------------------------------------------------
  free  energy   TOTEN  =      -696.35534945 eV
  energy  without entropy=     -696.35534945  energy(sigma->0) =     -696.35534945
 Edisp (eV)   -3.27172
  in kB      -0.90725    -0.90350    -1.04179     0.00000     0.00000    -0.01931
  external pressure =       -0.95 kB  Pullay stress =        0.00 kB
 VOLUME and BASIS-vectors are now :
 -----------------------------------------------------------------------------
  energy-cutoff  :      600.00
  volume of cell :     1007.20
      direct lattice vectors                 reciprocal lattice vectors
     0.000000000 -7.947276992  0.000000000    -0.059415052 -0.125829262 -0.032851635
    -8.410064291  3.973638496 -0.009606707    -0.118905905  0.000000000  0.000656186
    -0.083161722  3.973638496-15.069537349     0.000075802 -0.000000000 -0.066359456
  length of vectors
     7.947276992  9.301563124 15.584854015     0.142976857  0.118907715  0.066359500

VASP's OUTCAR for polymorph S2, relaxed in r2SCAN+D4
  FREE ENERGIE OF THE ION-ELECTRON SYSTEM (eV)
  ---------------------------------------------------
  free  energy   TOTEN  =      -695.08555937 eV
  energy  without entropy=     -695.08555937  energy(sigma->0) =     -695.08555937
  Edisp (eV):   -1.97338
  in kB      -0.76744    -0.80730    -0.80779     0.00000     0.00000     0.00160
  external pressure =       -0.79 kB  Pullay stress =        0.00 kB
 VOLUME and BASIS-vectors are now :
 -----------------------------------------------------------------------------
  energy-cutoff  :      600.00
  volume of cell :     1018.32
      direct lattice vectors                 reciprocal lattice vectors
    -0.000000000 -7.980051631  0.000000000    -0.059255447 -0.125312472 -0.032725154
    -8.433359428  3.990025816 -0.008480246    -0.118577349  0.000000000  0.000637398
    -0.081337500  3.990025816-15.131489001     0.000066455 -0.000000000 -0.066087707
  length of vectors
     7.980051631  9.329626422 15.648925880     0.142426681  0.118579062  0.066087740

VASP's OUTCAR for polymorph S2, relaxed in r2SCAN+rVV10
  FREE ENERGIE OF THE ION-ELECTRON SYSTEM (eV)
  ---------------------------------------------------
  free  energy   TOTEN  =      -683.90372719 eV
  energy  without entropy=     -683.90372719  energy(sigma->0) =     -683.90372719
  in kB      -0.54581    -0.60029    -0.55234     0.00000    -0.00000     0.16214
  external pressure =       -0.57 kB  Pullay stress =        0.00 kB
 VOLUME and BASIS-vectors are now :
 -----------------------------------------------------------------------------
  energy-cutoff  :      600.00
  volume of cell :      995.31
      direct lattice vectors                 reciprocal lattice vectors
     0.000000000 -7.915850923 -0.000000000    -0.059548341 -0.126328807 -0.033093898
    -8.400339548  3.957925461  0.006837683    -0.119042301 -0.000000000  0.000621554
    -0.078151680  3.957925461-14.967901329    -0.000054381  0.000000000 -0.066809349
  length of vectors
     7.915850923  9.286060803 15.482549914     0.143527622  0.119043924  0.066809372

VASP's OUTCAR for polymorph S3, relaxed in r2SCAN+D3(BJ)
  FREE ENERGIE OF THE ION-ELECTRON SYSTEM (eV)
  ---------------------------------------------------
  free  energy   TOTEN  =      -348.21599267 eV
  energy  without entropy=     -348.21599267  energy(sigma->0) =     -348.21599267
 Edisp (eV)   -1.69796
  in kB      -0.73066    -0.59548    -0.54529     0.00000     0.00000    -0.01777
  external pressure =       -0.62 kB  Pullay stress =        0.00 kB
 VOLUME and BASIS-vectors are now :
 -----------------------------------------------------------------------------
  energy-cutoff  :      600.00
  volume of cell :      485.89
      direct lattice vectors                 reciprocal lattice vectors
     0.000000000  7.920656730 -0.000000000     0.063824301  0.126252157  0.014621348
    -1.793888827 -0.000000000  7.830584291    -0.000002898  0.000000000  0.127703727
     7.833965973 -3.960328365  0.000177757     0.127648602  0.000000000  0.029242697
  length of vectors
     7.920656730  8.033435596  8.778110483     0.142221420  0.127703727  0.130955339

VASP's OUTCAR for polymorph S3, relaxed in r2SCAN+D4
  FREE ENERGIE OF THE ION-ELECTRON SYSTEM (eV)
  ---------------------------------------------------
  free  energy   TOTEN  =      -347.55464109 eV
  energy  without entropy=     -347.55464109  energy(sigma->0) =     -347.55464109
  Edisp (eV):   -1.01847
  in kB      -0.59874    -0.77063    -0.74398    -0.00000     0.00000     0.04674
  external pressure =       -0.70 kB  Pullay stress =        0.00 kB
 VOLUME and BASIS-vectors are now :
 -----------------------------------------------------------------------------
  energy-cutoff  :      600.00
  volume of cell :      492.07
      direct lattice vectors                 reciprocal lattice vectors
     0.000000000  7.960036569 -0.000000000     0.063573451  0.125627564  0.014553313
    -1.799302497 -0.000000000  7.859919377    -0.000028459  0.000000000  0.127221253
     7.864515625 -3.980018285  0.001759254     0.127146902  0.000000000  0.029106626
  length of vectors
     7.960036569  8.063238933  8.814258599     0.141547403  0.127221256  0.130435924

VASP's OUTCAR for polymorph S3, relaxed in r2SCAN+rVV10
  FREE ENERGIE OF THE ION-ELECTRON SYSTEM (eV)
  ---------------------------------------------------
  free  energy   TOTEN  =      -342.01055819 eV
  energy  without entropy=     -342.01055819  energy(sigma->0) =     -342.01055819
  in kB      -1.04453    -0.88271    -0.91797     0.00000     0.00000    -0.01727
  external pressure =       -0.95 kB  Pullay stress =        0.00 kB
 VOLUME and BASIS-vectors are now :
 -----------------------------------------------------------------------------
  energy-cutoff  :      600.00
  volume of cell :      481.52
      direct lattice vectors                 reciprocal lattice vectors
     0.000000000  7.893278972 -0.000000000     0.064049297  0.126690062  0.014604502
    -1.781862434 -0.000000000  7.814510843     0.000102178  0.000000000  0.127990361
     7.807908213 -3.946639486 -0.006233249     0.128098594  0.000000000  0.029209003
  length of vectors
     7.893278972  8.015086615  8.748681772     0.142709410  0.127990402  0.131386513

VASP's OUTCAR for polymorph S9, relaxed in r2SCAN+D3(BJ)
  FREE ENERGIE OF THE ION-ELECTRON SYSTEM (eV)
  ---------------------------------------------------
  free  energy   TOTEN  =      -348.17323028 eV
  energy  without entropy=     -348.17323028  energy(sigma->0) =     -348.17323028
 Edisp (eV)   -1.62968
  in kB      -0.87127    -0.89202    -0.95788    -0.00000    -0.00000    -0.04833
  external pressure =       -0.91 kB  Pullay stress =        0.00 kB
 VOLUME and BASIS-vectors are now :
 -----------------------------------------------------------------------------
  energy-cutoff  :      600.00
  volume of cell :      505.75
      direct lattice vectors                 reciprocal lattice vectors
    -2.753179861  0.000000000  7.015604040     0.000235013 -0.000000000  0.142631629
     7.017730023 -5.139560419 -0.011563069     0.071294210 -0.097284585  0.027978458
     7.017730023  5.139560419 -0.011563069     0.071294210  0.097284585  0.027978458
  length of vectors
     7.536491186  8.698491230  8.698491230     0.142631823  0.123814171  0.123814171

VASP's OUTCAR for polymorph S9, relaxed in r2SCAN+D4
  FREE ENERGIE OF THE ION-ELECTRON SYSTEM (eV)
  ---------------------------------------------------
  free  energy   TOTEN  =      -347.53956713 eV
  energy  without entropy=     -347.53956713  energy(sigma->0) =     -347.53956713
  Edisp (eV):   -0.98197
  in kB      -0.50790    -0.50123    -0.52398    -0.00000    -0.00000    -0.07199
  external pressure =       -0.51 kB  Pullay stress =        0.00 kB
 VOLUME and BASIS-vectors are now :
 -----------------------------------------------------------------------------
  energy-cutoff  :      600.00
  volume of cell :      511.08
      direct lattice vectors                 reciprocal lattice vectors
    -2.765056811  0.000000000  7.052028318     0.000365693 -0.000000000  0.141946560
     7.031454120 -5.158725060 -0.018114925     0.071180949 -0.096923173  0.027909611
     7.031454120  5.158725060 -0.018114925     0.071180949  0.096923173  0.027909611
  length of vectors
     7.574737129  8.720901297  8.720901297     0.141947031  0.123449485  0.123449485

VASP's OUTCAR for polymorph S9, relaxed in r2SCAN+rVV10
  FREE ENERGIE OF THE ION-ELECTRON SYSTEM (eV)
  ---------------------------------------------------
  free  energy   TOTEN  =      -341.92853819 eV
  energy  without entropy=     -341.92853819  energy(sigma->0) =     -341.92853819
  in kB      -0.81122    -0.79149    -0.80515     0.00862     0.01842     0.00840
  external pressure =       -0.80 kB  Pullay stress =        0.00 kB
 VOLUME and BASIS-vectors are now :
 -----------------------------------------------------------------------------
  energy-cutoff  :      600.00
  volume of cell :      499.59
      direct lattice vectors                 reciprocal lattice vectors
     7.485441794  0.009583411  0.010612913     0.133690985 -0.041075516 -0.032266817
     2.551188688  8.293116106  0.013230555    -0.000112821  0.120663522 -0.029384593
     2.548135820  1.964450597  8.056944814    -0.000175918 -0.000144039  0.124207282
  length of vectors
     7.485455452  8.676664885  8.675622285     0.143532662  0.124189986  0.124207490

VASP's OUTCAR for polymorph S4, relaxed in r2SCAN+D3(BJ)
  FREE ENERGIE OF THE ION-ELECTRON SYSTEM (eV)
  ---------------------------------------------------
  free  energy   TOTEN  =      -696.32985437 eV
  energy  without entropy=     -696.32985437  energy(sigma->0) =     -696.32985437
 Edisp (eV)   -3.26435
  in kB      -1.01989    -0.83674    -1.05975     0.00000     0.00000     0.00000
  external pressure =       -0.97 kB  Pullay stress =        0.00 kB
 VOLUME and BASIS-vectors are now :
 -----------------------------------------------------------------------------
  energy-cutoff  :      600.00
  volume of cell :     1009.82
      direct lattice vectors                 reciprocal lattice vectors
     7.930496265  0.000000000  0.000000000     0.126095514  0.000000000  0.000000000
     0.000000000  8.384647816  0.000000000     0.000000000  0.119265594  0.000000000
     0.000000000  0.000000000 15.186464517     0.000000000  0.000000000  0.065848111
  length of vectors
     7.930496265  8.384647816 15.186464517     0.126095514  0.119265594  0.065848111

VASP's OUTCAR for polymorph S4, relaxed in r2SCAN+D4
  FREE ENERGIE OF THE ION-ELECTRON SYSTEM (eV)
  ---------------------------------------------------
  free  energy   TOTEN  =      -695.06163074 eV
  energy  without entropy=     -695.06163074  energy(sigma->0) =     -695.06163074
  Edisp (eV):   -1.97331
  in kB      -0.75512    -1.19115    -1.22803     0.00000     0.00000     0.00000
  external pressure =       -1.06 kB  Pullay stress =        0.00 kB
 VOLUME and BASIS-vectors are now :
 -----------------------------------------------------------------------------
  energy-cutoff  :      600.00
  volume of cell :     1019.01
      direct lattice vectors                 reciprocal lattice vectors
     7.953338269  0.000000000  0.000000000     0.125733367  0.000000000  0.000000000
     0.000000000  8.411694525  0.000000000     0.000000000  0.118882111  0.000000000
     0.000000000  0.000000000 15.231590683     0.000000000  0.000000000  0.065653025
  length of vectors
     7.953338269  8.411694525 15.231590683     0.125733367  0.118882111  0.065653025

VASP's OUTCAR for polymorph S4, relaxed in r2SCAN+rVV10
  FREE ENERGIE OF THE ION-ELECTRON SYSTEM (eV)
  ---------------------------------------------------
  free  energy   TOTEN  =      -683.87059077 eV
  energy  without entropy=     -683.87059077  energy(sigma->0) =     -683.87059077
  in kB      -0.89855    -0.86438    -1.05259     0.00000     0.00000     0.00000
  external pressure =       -0.94 kB  Pullay stress =        0.00 kB
 VOLUME and BASIS-vectors are now :
 -----------------------------------------------------------------------------
  energy-cutoff  :      600.00
  volume of cell :      998.90
      direct lattice vectors                 reciprocal lattice vectors
     7.898321680  0.000000000  0.000000000     0.126609176  0.000000000  0.000000000
     0.000000000  8.365836246  0.000000000     0.000000000  0.119533776  0.000000000
     0.000000000  0.000000000 15.117411891     0.000000000  0.000000000  0.066148889
  length of vectors
     7.898321680  8.365836246 15.117411891     0.126609176  0.119533776  0.066148889

VASP's OUTCAR for polymorph S5, relaxed in r2SCAN+D3(BJ)
  FREE ENERGIE OF THE ION-ELECTRON SYSTEM (eV)
  ---------------------------------------------------
  free  energy   TOTEN  =      -696.37427784 eV
  energy  without entropy=     -696.37427784  energy(sigma->0) =     -696.37427784
 Edisp (eV)   -3.16570
  in kB      -1.49098    -1.22780    -0.67768     0.00000     0.00000    -0.10659
  external pressure =       -1.13 kB  Pullay stress =        0.00 kB
 VOLUME and BASIS-vectors are now :
 -----------------------------------------------------------------------------
  energy-cutoff  :      600.00
  volume of cell :     1040.21
      direct lattice vectors                 reciprocal lattice vectors
    -0.000000000 -8.134381776  0.000000000     0.000000000 -0.122934973  0.000000000
   -11.323933374 -0.000000000  0.042547416    -0.088390283  0.000000000 -0.021756417
     2.782168952  0.000000000-11.303180047    -0.000332719  0.000000000 -0.088552573
  length of vectors
     8.134381776 11.324013306 11.640547378     0.122934973  0.091028478  0.088553198

VASP's OUTCAR for polymorph S5, relaxed in r2SCAN+D4
  FREE ENERGIE OF THE ION-ELECTRON SYSTEM (eV)
  ---------------------------------------------------
  free  energy   TOTEN  =      -695.14875740 eV
  energy  without entropy=     -695.14875740  energy(sigma->0) =     -695.14875740
  Edisp (eV):   -1.91305
  in kB      -1.38143    -1.21219    -0.63342     0.00000     0.00000    -0.17399
  external pressure =       -1.08 kB  Pullay stress =        0.00 kB
 VOLUME and BASIS-vectors are now :
 -----------------------------------------------------------------------------
  energy-cutoff  :      600.00
  volume of cell :     1051.83
      direct lattice vectors                 reciprocal lattice vectors
    -0.000000000 -8.149350770  0.000000000     0.000000000 -0.122709162  0.000000000
   -11.367468994 -0.000000000  0.054764074    -0.088075024  0.000000000 -0.021731537
     2.804873712  0.000000000-11.367779308    -0.000424300  0.000000000 -0.088072620
  length of vectors
     8.149350770 11.367600909 11.708702872     0.122709162  0.090716424  0.088073642

VASP's OUTCAR for polymorph S5, relaxed in r2SCAN+rVV10
  FREE ENERGIE OF THE ION-ELECTRON SYSTEM (eV)
  ---------------------------------------------------
  free  energy   TOTEN  =      -683.86369253 eV
  energy  without entropy=     -683.86369253  energy(sigma->0) =     -683.86369253
  in kB      -0.63410    -0.88897    -0.19390     0.00000     0.00000    -0.09436
  external pressure =       -0.57 kB  Pullay stress =        0.00 kB
 VOLUME and BASIS-vectors are now :
 -----------------------------------------------------------------------------
  energy-cutoff  :      600.00
  volume of cell :     1025.12
      direct lattice vectors                 reciprocal lattice vectors
     0.000000000 -8.132547027  0.000000000     0.000000000 -0.122962707  0.000000000
   -11.247236345 -0.000000000 -0.136937861    -0.088634711 -0.000000000 -0.022670548
     2.857653968  0.000000000-11.172528281     0.001086365  0.000000000 -0.089227390
  length of vectors
     8.132547027 11.248069940 11.532197292     0.122962707  0.091488063  0.089234004

VASP's OUTCAR for polymorph S6, relaxed in r2SCAN+D3(BJ)
  FREE ENERGIE OF THE ION-ELECTRON SYSTEM (eV)
  ---------------------------------------------------
  free  energy   TOTEN  =      -696.39327159 eV
  energy  without entropy=     -696.39327159  energy(sigma->0) =     -696.39327159
 Edisp (eV)   -3.40021
  in kB      -0.65517    -0.55798    -0.61428     0.00000     0.00000     0.01374
  external pressure =       -0.61 kB  Pullay stress =        0.00 kB
 VOLUME and BASIS-vectors are now :
 -----------------------------------------------------------------------------
  energy-cutoff  :      600.00
  volume of cell :      970.50
      direct lattice vectors                 reciprocal lattice vectors
     0.000000000 -7.908465730  0.000000000    -0.063529292 -0.126446777 -0.018220051
    -7.870512204  3.954232865  0.000442640    -0.127058583  0.000000000 -0.036440103
     4.471806037  0.000000000-15.592199259    -0.000003607  0.000000000 -0.064135669
  length of vectors
     7.908465730  8.808003185 16.220780714     0.142677008  0.132180803  0.064135669

VASP's OUTCAR for polymorph S6, relaxed in r2SCAN+D4
  FREE ENERGIE OF THE ION-ELECTRON SYSTEM (eV)
  ---------------------------------------------------
  free  energy   TOTEN  =      -695.07003799 eV
  energy  without entropy=     -695.07003799  energy(sigma->0) =     -695.07003799
  Edisp (eV):   -2.03639
  in kB      -0.90266    -0.97896    -0.90019    -0.00000     0.00000     0.04673
  external pressure =       -0.93 kB  Pullay stress =        0.00 kB
 VOLUME and BASIS-vectors are now :
 -----------------------------------------------------------------------------
  energy-cutoff  :      600.00
  volume of cell :      984.01
      direct lattice vectors                 reciprocal lattice vectors
     0.000000000 -7.956360937 -0.000000000    -0.063265167 -0.125685600 -0.018171837
    -7.903954875  3.978180469  0.002477632    -0.126530333  0.000000000 -0.036343673
     4.494839504  0.000000000-15.648763378    -0.000020033  0.000000000 -0.063908567
  length of vectors
     7.956360937  8.848639932 16.281504151     0.141878705  0.131646450  0.063908570

VASP's OUTCAR for polymorph S6, relaxed in r2SCAN+rVV10
  FREE ENERGIE OF THE ION-ELECTRON SYSTEM (eV)
  ---------------------------------------------------
  free  energy   TOTEN  =      -683.98140672 eV
  energy  without entropy=     -683.98140672  energy(sigma->0) =     -683.98140672
  in kB      -0.82411    -1.38499    -0.99031     0.00000    -0.00000     0.09793
  external pressure =       -1.07 kB  Pullay stress =        0.00 kB
 VOLUME and BASIS-vectors are now :
 -----------------------------------------------------------------------------
  energy-cutoff  :      600.00
  volume of cell :      963.15
      direct lattice vectors                 reciprocal lattice vectors
     0.000000000 -7.892216997 -0.000000000    -0.063737117 -0.126707109 -0.018269610
    -7.844269136  3.946108498 -0.001581990    -0.127474233 -0.000000000 -0.036539219
     4.459157961 -0.000000000-15.556647107     0.000012963  0.000000000 -0.064277488
  length of vectors
     7.892216997  8.780907303 16.183119568     0.143006609  0.132607672  0.064277489

VASP's OUTCAR for polymorph S7, relaxed in r2SCAN+D3(BJ)
  FREE ENERGIE OF THE ION-ELECTRON SYSTEM (eV)
  ---------------------------------------------------
  free  energy   TOTEN  =      -348.18157508 eV
  energy  without entropy=     -348.18157508  energy(sigma->0) =     -348.18157508
 Edisp (eV)   -1.69873
  in kB      -0.84225    -0.82536    -0.83123     0.00000    -0.00000     0.00000
  external pressure =       -0.83 kB  Pullay stress =        0.00 kB
 VOLUME and BASIS-vectors are now :
 -----------------------------------------------------------------------------
  energy-cutoff  :      600.00
  volume of cell :      485.59
      direct lattice vectors                 reciprocal lattice vectors
     7.902162800 -0.000000000 -0.000000000     0.126547633  0.100022002 -0.000000000
    -3.951081400  4.998900167  6.146319994     0.000000000  0.100022002  0.081349491
     3.951081400 -4.998900167  6.146319994    -0.000000000 -0.100022002  0.081349491
  length of vectors
     7.902162800  8.853095310  8.853095310     0.161303144  0.128926880  0.128926880

VASP's OUTCAR for polymorph S7, relaxed in r2SCAN+D4
  FREE ENERGIE OF THE ION-ELECTRON SYSTEM (eV)
  ---------------------------------------------------
  free  energy   TOTEN  =      -347.51790124 eV
  energy  without entropy=     -347.51790124  energy(sigma->0) =     -347.51790124
  Edisp (eV):   -1.02129
  in kB      -0.75001    -0.72477    -0.73775    -0.00000    -0.00000     0.00000
  external pressure =       -0.74 kB  Pullay stress =        0.00 kB
 VOLUME and BASIS-vectors are now :
 -----------------------------------------------------------------------------
  energy-cutoff  :      600.00
  volume of cell :      490.36
      direct lattice vectors                 reciprocal lattice vectors
     7.934565582 -0.000000000 -0.000000000     0.126030844  0.099732349 -0.000000000
    -3.967282791  5.013418461  6.163545106     0.000000000  0.099732349  0.081122145
     3.967282791 -5.013418461  6.163545106    -0.000000000 -0.099732349  0.081122145
  length of vectors
     7.934565582  8.880483415  8.880483415     0.160718123  0.128558718  0.128558718

VASP's OUTCAR for polymorph S7, relaxed in r2SCAN+rVV10
  FREE ENERGIE OF THE ION-ELECTRON SYSTEM (eV)
  ---------------------------------------------------
  free  energy   TOTEN  =      -341.97591777 eV
  energy  without entropy=     -341.97591777  energy(sigma->0) =     -341.97591777
  in kB      -0.87292    -0.66645    -0.69045     0.00000     0.00000     0.00000
  external pressure =       -0.74 kB  Pullay stress =        0.00 kB
 VOLUME and BASIS-vectors are now :
 -----------------------------------------------------------------------------
  energy-cutoff  :      600.00
  volume of cell :      480.98
      direct lattice vectors                 reciprocal lattice vectors
     7.870386756 -0.000000000 -0.000000000     0.127058559  0.100318357 -0.000000000
    -3.935193378  4.984132654  6.130704639     0.000000000  0.100318357  0.081556694
     3.935193378 -4.984132654  6.130704639    -0.000000000 -0.100318357  0.081556694
  length of vectors
     7.870386756  8.826826418  8.826826418     0.161887770  0.129287536  0.129287536

VASP's OUTCAR for polymorph S8, relaxed in r2SCAN+D3(BJ)
  FREE ENERGIE OF THE ION-ELECTRON SYSTEM (eV)
  ---------------------------------------------------
  free  energy   TOTEN  =      -696.36863882 eV
  energy  without entropy=     -696.36863882  energy(sigma->0) =     -696.36863882
 Edisp (eV)   -3.39971
  in kB      -0.97801    -0.96506    -1.05524     0.00000     0.00000     0.00000
  external pressure =       -1.00 kB  Pullay stress =        0.00 kB
 VOLUME and BASIS-vectors are now :
 -----------------------------------------------------------------------------
  energy-cutoff  :      600.00
  volume of cell :      970.64
      direct lattice vectors                 reciprocal lattice vectors
    -7.939014095  0.000000000  0.000000000    -0.125960225 -0.065024900 -0.000000000
    -3.969507048  7.689362028  0.000000000     0.000000000  0.130049801  0.000000000
     0.000000000  0.000000000-15.900144716     0.000000000  0.000000000 -0.062892509
  length of vectors
     7.939014095  8.653512269 15.900144716     0.141754068  0.130049801  0.062892509

VASP's OUTCAR for polymorph S8, relaxed in r2SCAN+D4
  FREE ENERGIE OF THE ION-ELECTRON SYSTEM (eV)
  ---------------------------------------------------
  free  energy   TOTEN  =      -695.04222951 eV
  energy  without entropy=     -695.04222951  energy(sigma->0) =     -695.04222951
  Edisp (eV):   -2.04100
  in kB      -1.06756    -0.70563    -1.22846    -0.00000     0.00000     0.00000
  external pressure =       -1.00 kB  Pullay stress =        0.00 kB
 VOLUME and BASIS-vectors are now :
 -----------------------------------------------------------------------------
  energy-cutoff  :      600.00
  volume of cell :      981.95
      direct lattice vectors                 reciprocal lattice vectors
    -7.975417580  0.000000000  0.000000000    -0.125385284 -0.064748277  0.000000000
    -3.987708790  7.722213212  0.000000000     0.000000000  0.129496554  0.000000000
     0.000000000  0.000000000-15.943885850     0.000000000  0.000000000 -0.062719967
  length of vectors
     7.975417580  8.691052771 15.943885850     0.141116296  0.129496554  0.062719967

VASP's OUTCAR for polymorph S8, relaxed in r2SCAN+rVV10
  FREE ENERGIE OF THE ION-ELECTRON SYSTEM (eV)
  ---------------------------------------------------
  free  energy   TOTEN  =      -683.96143173 eV
  energy  without entropy=     -683.96143173  energy(sigma->0) =     -683.96143173
  in kB      -1.13948    -0.67959    -0.83731     0.00000     0.00000     0.00000
  external pressure =       -0.89 kB  Pullay stress =        0.00 kB
 VOLUME and BASIS-vectors are now :
 -----------------------------------------------------------------------------
  energy-cutoff  :      600.00
  volume of cell :      959.71
      direct lattice vectors                 reciprocal lattice vectors
    -7.911381224  0.000000000  0.000000000    -0.126400179 -0.065292664 -0.000000000
    -3.955690612  7.657828097  0.000000000     0.000000000  0.130585329  0.000000000
     0.000000000  0.000000000-15.840957490     0.000000000  0.000000000 -0.063127497
  length of vectors
     7.911381224  8.619154215 15.840957490     0.142267836  0.130585329  0.063127497

VASP's OUTCAR for polymorph S16, relaxed in r2SCAN+D3(BJ)
  FREE ENERGIE OF THE ION-ELECTRON SYSTEM (eV)
  ---------------------------------------------------
  free  energy   TOTEN  =      -696.20466986 eV
  energy  without entropy=     -696.20466986  energy(sigma->0) =     -696.20466986
 Edisp (eV)   -3.07940
  in kB      -0.94792    -0.94792    -1.00076     0.00000    -0.00000     0.00000
  external pressure =       -0.97 kB  Pullay stress =        0.00 kB
 VOLUME and BASIS-vectors are now :
 -----------------------------------------------------------------------------
  energy-cutoff  :      600.00
  volume of cell :     1060.30
      direct lattice vectors                 reciprocal lattice vectors
     8.833246760 -0.000000000  0.000000000     0.113208657  0.065361048 -0.000000000
    -4.416623380  7.649816092  0.000000000     0.000000000  0.130722097 -0.000000000
     0.000000000  0.000000000 15.691211600    -0.000000000 -0.000000000  0.063729942
  length of vectors
     8.833246760  8.833246760 15.691211600     0.130722097  0.130722097  0.063729942

VASP's OUTCAR for polymorph S16, relaxed in r2SCAN+D4
  FREE ENERGIE OF THE ION-ELECTRON SYSTEM (eV)
  ---------------------------------------------------
  free  energy   TOTEN  =      -695.00388871 eV
  energy  without entropy=     -695.00388871  energy(sigma->0) =     -695.00388871
  Edisp (eV):   -1.85664
  in kB      -1.15274    -1.15274    -0.58277     0.00000     0.00000     0.00000
  external pressure =       -0.96 kB  Pullay stress =        0.00 kB
 VOLUME and BASIS-vectors are now :
 -----------------------------------------------------------------------------
  energy-cutoff  :      600.00
  volume of cell :     1069.97
      direct lattice vectors                 reciprocal lattice vectors
     8.859746616 -0.000000000  0.000000000     0.112870045  0.065165551  0.000000000
    -4.429873308  7.672765641  0.000000000     0.000000000  0.130331102  0.000000000
     0.000000000  0.000000000 15.739713756     0.000000000  0.000000000  0.063533557
  length of vectors
     8.859746616  8.859746616 15.739713756     0.130331102  0.130331102  0.063533557

VASP's OUTCAR for polymorph S16, relaxed in r2SCAN+rVV10
  FREE ENERGIE OF THE ION-ELECTRON SYSTEM (eV)
  ---------------------------------------------------
  free  energy   TOTEN  =      -683.72154043 eV
  energy  without entropy=     -683.72154043  energy(sigma->0) =     -683.72154043
  in kB      -0.77647    -0.77647    -0.65467     0.00000    -0.00000     0.00000
  external pressure =       -0.74 kB  Pullay stress =        0.00 kB
 VOLUME and BASIS-vectors are now :
 -----------------------------------------------------------------------------
  energy-cutoff  :      600.00
  volume of cell :     1048.85
      direct lattice vectors                 reciprocal lattice vectors
     8.803069135  0.000000000  0.000000000     0.113596745  0.065585111 -0.000000000
    -4.401534568  7.623681502  0.000000000    -0.000000000  0.131170223  0.000000000
     0.000000000  0.000000000 15.628387741     0.000000000 -0.000000000  0.063986127
  length of vectors
     8.803069135  8.803069135 15.628387741     0.131170223  0.131170223  0.063986127

VASP's OUTCAR for CsF, relaxed in r2SCAN+D3(BJ)
  FREE ENERGIE OF THE ION-ELECTRON SYSTEM (eV)
  ---------------------------------------------------
  free  energy   TOTEN  =       -35.65191759 eV
  energy  without entropy=      -35.65191759  energy(sigma->0) =      -35.65191759
 Edisp (eV)   -0.13330
  in kB      -1.22235    -1.22235    -1.22235    -0.00000     0.00000     0.00000
  external pressure =       -1.22 kB  Pullay stress =        0.00 kB
 VOLUME and BASIS-vectors are now :
 -----------------------------------------------------------------------------
  energy-cutoff  :      600.00
  volume of cell :       53.56
      direct lattice vectors                 reciprocal lattice vectors
     0.000000000  2.991763872  2.991763872    -0.167125489  0.167125489  0.167125489
     2.991763872  0.000000000  2.991763872     0.167125489 -0.167125489  0.167125489
     2.991763872  2.991763872  0.000000000     0.167125489  0.167125489 -0.167125489
  length of vectors
     4.230993043  4.230993043  4.230993043     0.289469838  0.289469838  0.289469838

VASP's OUTCAR for CsF, relaxed in r2SCAN+D4
  FREE ENERGIE OF THE ION-ELECTRON SYSTEM (eV)
  ---------------------------------------------------
  free  energy   TOTEN  =       -35.58392317 eV
  energy  without entropy=      -35.58392317  energy(sigma->0) =      -35.58392317
  Edisp (eV):   -0.06468
  in kB      -1.03945    -1.03945    -1.03945     0.00000     0.00000     0.00000
  external pressure =       -1.04 kB  Pullay stress =        0.00 kB
 VOLUME and BASIS-vectors are now :
 -----------------------------------------------------------------------------
  energy-cutoff  :      600.00
  volume of cell :       53.85
      direct lattice vectors                 reciprocal lattice vectors
     0.000000000  2.997169807  2.997169807    -0.166824048  0.166824048  0.166824048
     2.997169807  0.000000000  2.997169807     0.166824048 -0.166824048  0.166824048
     2.997169807  2.997169807  0.000000000     0.166824048  0.166824048 -0.166824048
  length of vectors
     4.238638189  4.238638189  4.238638189     0.288947727  0.288947727  0.288947727

VASP's OUTCAR for CsF, relaxed in r2SCAN+rVV10
  FREE ENERGIE OF THE ION-ELECTRON SYSTEM (eV)
  ---------------------------------------------------
  free  energy   TOTEN  =       -34.88627856 eV
  energy  without entropy=      -34.88627856  energy(sigma->0) =      -34.88627856
  in kB      -1.17032    -1.17032    -1.17032     0.00000     0.00000     0.00000
  external pressure =       -1.17 kB  Pullay stress =        0.00 kB
 VOLUME and BASIS-vectors are now :
 -----------------------------------------------------------------------------
  energy-cutoff  :      600.00
  volume of cell :       52.78
      direct lattice vectors                 reciprocal lattice vectors
     0.000000000  2.977320947  2.977320947    -0.167936211  0.167936211  0.167936211
     2.977320947  0.000000000  2.977320947     0.167936211 -0.167936211  0.167936211
     2.977320947  2.977320947  0.000000000     0.167936211  0.167936211 -0.167936211
  length of vectors
     4.210567663  4.210567663  4.210567663     0.290874051  0.290874051  0.290874051

VASP's OUTCAR for Cs5Re3S7, relaxed in r2SCAN+D3(BJ)
  FREE ENERGIE OF THE ION-ELECTRON SYSTEM (eV)
  ---------------------------------------------------
  free  energy   TOTEN  =      -739.70242437 eV
  energy  without entropy=     -739.70242437  energy(sigma->0) =     -739.70242437
 Edisp (eV)   -3.82765
  in kB      -1.07526    -1.06637    -1.05477     0.00000     0.00000     0.03062
  external pressure =       -1.07 kB  Pullay stress =        0.00 kB
 VOLUME and BASIS-vectors are now :
 -----------------------------------------------------------------------------
  energy-cutoff  :      600.00
  volume of cell :      919.41
      direct lattice vectors                 reciprocal lattice vectors
     9.355587186 -5.470810000 -0.000000000     0.053444000 -0.091394145  0.036722093
     9.355587186  5.470810000  0.000000000     0.053444000  0.091394145  0.036722093
    -6.171435467  0.000000000  8.981682948    -0.000000000 -0.000000000  0.111337709
  length of vectors
    10.837747629 10.837747629 10.897579745     0.112060978  0.112060978  0.111337709

VASP's OUTCAR for Cs5Re3S7, relaxed in r2SCAN+D4
  FREE ENERGIE OF THE ION-ELECTRON SYSTEM (eV)
  ---------------------------------------------------
  free  energy   TOTEN  =      -738.32420745 eV
  energy  without entropy=     -738.32420745  energy(sigma->0) =     -738.32420745
  Edisp (eV):   -2.41846
  in kB      -1.11798    -1.07364    -1.05809     0.00000    -0.00000     0.02239
  external pressure =       -1.08 kB  Pullay stress =        0.00 kB
 VOLUME and BASIS-vectors are now :
 -----------------------------------------------------------------------------
  energy-cutoff  :      600.00
  volume of cell :      929.69
      direct lattice vectors                 reciprocal lattice vectors
     9.386967718 -5.493485088  0.002804515     0.053254417 -0.091016903  0.036551903
     9.386967718  5.493485088  0.002804515     0.053254417  0.091016903  0.036551903
    -6.185841902  0.000000000  9.012482913    -0.000033144 -0.000000000  0.110934466
  length of vectors
    10.876283796 10.876283796 10.931124750     0.111607129  0.111607129  0.110934471

VASP's OUTCAR for Cs5Re3S7, relaxed in r2SCAN+rVV10
  FREE ENERGIE OF THE ION-ELECTRON SYSTEM (eV)
  ---------------------------------------------------
  free  energy   TOTEN  =      -727.82377673 eV
  energy  without entropy=     -727.82377673  energy(sigma->0) =     -727.82377673
  in kB      -1.08036    -1.16822    -1.22792     0.09423     0.00714     0.04463
  external pressure =       -1.16 kB  Pullay stress =        0.00 kB
 VOLUME and BASIS-vectors are now :
 -----------------------------------------------------------------------------
  energy-cutoff  :      600.00
  volume of cell :      914.78
      direct lattice vectors                 reciprocal lattice vectors
    10.817881538 -0.009484549 -0.000527314     0.092392115 -0.052049039 -0.036754697
     5.309156498  9.424843259 -0.000811822     0.000091185  0.106048027 -0.036768349
     5.316245155  3.104528154  8.967328006     0.000005441  0.000006540  0.111510449
  length of vectors
    10.817885709 10.817338574 10.877202268     0.112233298  0.112241275  0.111510449

VASP's OUTCAR for Cs2Re3S6, relaxed in r2SCAN+D3(BJ)
  FREE ENERGIE OF THE ION-ELECTRON SYSTEM (eV)
  ---------------------------------------------------
  free  energy   TOTEN  =     -1102.91599982 eV
  energy  without entropy=    -1102.91599982  energy(sigma->0) =    -1102.91599982
 Edisp (eV)   -6.78449
  in kB      -1.50707    -1.20104    -2.15781     0.00000     0.00000     0.28738
  external pressure =       -1.62 kB  Pullay stress =        0.00 kB
 VOLUME and BASIS-vectors are now :
 -----------------------------------------------------------------------------
  energy-cutoff  :      600.00
  volume of cell :     1051.80
      direct lattice vectors                 reciprocal lattice vectors
    -0.000000000 -9.942429827 -0.000000000    -0.057170481 -0.100579035 -0.001457310
    -8.745809644  4.971214914  0.001469700    -0.114340961  0.000000000 -0.002914620
     0.308333989 -0.000000000-12.095986119    -0.000013893  0.000000000 -0.082672407
  length of vectors
     9.942429827 10.059928737 12.099915290     0.115701037  0.114378103  0.082672408

VASP's OUTCAR for Cs2Re3S6, relaxed in r2SCAN+D4
  FREE ENERGIE OF THE ION-ELECTRON SYSTEM (eV)
  ---------------------------------------------------
  free  energy   TOTEN  =     -1100.97927277 eV
  energy  without entropy=    -1100.97927277  energy(sigma->0) =    -1100.97927277
  Edisp (eV):   -4.79823
  in kB      -1.60566    -1.21132    -2.19864     0.00000     0.00000     0.35026
  external pressure =       -1.67 kB  Pullay stress =        0.00 kB
 VOLUME and BASIS-vectors are now :
 -----------------------------------------------------------------------------
  energy-cutoff  :      600.00
  volume of cell :     1061.46
      direct lattice vectors                 reciprocal lattice vectors
    -0.000000000 -9.977546300 -0.000000000    -0.056980813 -0.100225042 -0.001464188
    -8.774961776  4.988773150  0.003044043    -0.113961626  0.000000000 -0.002928377
     0.311533753 -0.000000000-12.123744492    -0.000028614  0.000000000 -0.082483503
  length of vectors
     9.977546300 10.093949722 12.127746443     0.115299679  0.113999244  0.082483508

VASP's OUTCAR for Cs2Re3S6, relaxed in r2SCAN+rVV10
  FREE ENERGIE OF THE ION-ELECTRON SYSTEM (eV)
  ---------------------------------------------------
  free  energy   TOTEN  =     -1085.89681074 eV
  energy  without entropy=    -1085.89681074  energy(sigma->0) =    -1085.89681074
  in kB      -1.27402    -1.02328    -2.04813     0.00000    -0.00000     0.27413
  external pressure =       -1.45 kB  Pullay stress =        0.00 kB
 VOLUME and BASIS-vectors are now :
 -----------------------------------------------------------------------------
  energy-cutoff  :      600.00
  volume of cell :     1051.12
      direct lattice vectors                 reciprocal lattice vectors
     0.000000000 -9.933574488 -0.000000000    -0.057179230 -0.100668697 -0.001521774
    -8.744129867  4.966787244 -0.011425662    -0.114358460  0.000000000 -0.003043548
     0.322053944 -0.000000000-12.100874786     0.000107977  0.000000000 -0.082635780
  length of vectors
     9.933574488 10.056287248 12.105159616     0.115784138  0.114398953  0.082635850

VASP's OUTCAR for CsS, relaxed in r2SCAN+D3(BJ)
  FREE ENERGIE OF THE ION-ELECTRON SYSTEM (eV)
  ---------------------------------------------------
  free  energy   TOTEN  =      -222.82734280 eV
  energy  without entropy=     -222.82734280  energy(sigma->0) =     -222.82734280
 Edisp (eV)   -1.16377
  in kB      -0.19531    -0.19531    -0.15349     0.00000     0.00000     0.00000
  external pressure =       -0.18 kB  Pullay stress =        0.00 kB
 VOLUME and BASIS-vectors are now :
 -----------------------------------------------------------------------------
  energy-cutoff  :      600.00
  volume of cell :      469.82
      direct lattice vectors                 reciprocal lattice vectors
     0.000000000  0.000000000  6.235790429    -0.000000000 -0.000000000  0.160364594
     9.327299996 -0.000000000  0.000000000     0.107212162  0.061898971 -0.000000000
    -4.663649998  8.077678745  0.000000000     0.000000000  0.123797941 -0.000000000
  length of vectors
     6.235790429  9.327299996  9.327299996     0.160364594  0.123797941  0.123797941

VASP's OUTCAR for CsS, relaxed in r2SCAN+D4
  FREE ENERGIE OF THE ION-ELECTRON SYSTEM (eV)
  ---------------------------------------------------
  free  energy   TOTEN  =      -222.30810099 eV
  energy  without entropy=     -222.30810099  energy(sigma->0) =     -222.30810099
  Edisp (eV):   -0.63295
  in kB      -0.15733    -0.15733     0.00927     0.00000    -0.00000     0.00000
  external pressure =       -0.10 kB  Pullay stress =        0.00 kB
 VOLUME and BASIS-vectors are now :
 -----------------------------------------------------------------------------
  energy-cutoff  :      600.00
  volume of cell :      475.41
      direct lattice vectors                 reciprocal lattice vectors
     0.000000000  0.000000000  6.297907818    -0.000000000 -0.000000000  0.158782889
     9.336193493 -0.000000000  0.000000000     0.107110034  0.061840007 -0.000000000
    -4.668096746  8.085380739  0.000000000     0.000000000  0.123680014 -0.000000000
  length of vectors
     6.297907818  9.336193493  9.336193493     0.158782889  0.123680014  0.123680014

VASP's OUTCAR for CsS, relaxed in r2SCAN+rVV10
  FREE ENERGIE OF THE ION-ELECTRON SYSTEM (eV)
  ---------------------------------------------------
  free  energy   TOTEN  =      -218.20691590 eV
  energy  without entropy=     -218.20691590  energy(sigma->0) =     -218.20691590
  in kB       0.13035     0.13035    -0.28261     0.00000     0.00000     0.00000
  external pressure =       -0.01 kB  Pullay stress =        0.00 kB
 VOLUME and BASIS-vectors are now :
 -----------------------------------------------------------------------------
  energy-cutoff  :      600.00
  volume of cell :      464.83
      direct lattice vectors                 reciprocal lattice vectors
     0.000000000  0.000000000  6.190377717     0.000000000 -0.000000000  0.161541031
     9.311556359  0.000000000  0.000000000     0.107393433  0.062003627 -0.000000000
    -4.655778180  8.064044356  0.000000000     0.000000000  0.124007254  0.000000000
  length of vectors
     6.190377717  9.311556359  9.311556359     0.161541031  0.124007254  0.124007254

VASP's OUTCAR for Cs4Re6S13, relaxed in r2SCAN+D3(BJ)
  FREE ENERGIE OF THE ION-ELECTRON SYSTEM (eV)
  ---------------------------------------------------
  free  energy   TOTEN  =     -1120.09746364 eV
  energy  without entropy=    -1120.09746364  energy(sigma->0) =    -1120.09746364
 Edisp (eV)   -6.73939
  in kB      -1.26011    -1.10753    -1.20003    -0.00000     0.00000     0.04849
  external pressure =       -1.19 kB  Pullay stress =        0.00 kB
 VOLUME and BASIS-vectors are now :
 -----------------------------------------------------------------------------
  energy-cutoff  :      600.00
  volume of cell :     1145.10
      direct lattice vectors                 reciprocal lattice vectors
     4.986539434 -8.563784483  0.000941109     0.100266364 -0.058385402  0.018935687
     4.986539434  8.563784483  0.000941109     0.100266364  0.058385402  0.018935687
    -2.531981392 -0.000000000 13.407095401    -0.000014076  0.000000000  0.074584713
  length of vectors
     9.909792182  9.909792182 13.644087982     0.117561725  0.117561725  0.074584714

VASP's OUTCAR for Cs4Re6S13, relaxed in r2SCAN+D4
  FREE ENERGIE OF THE ION-ELECTRON SYSTEM (eV)
  ---------------------------------------------------
  free  energy   TOTEN  =     -1118.23405823 eV
  energy  without entropy=    -1118.23405823  energy(sigma->0) =    -1118.23405823
  Edisp (eV):   -4.81900
  in kB      -2.11629    -2.03786    -2.11412    -0.00000     0.00000    -0.00772
  external pressure =       -2.09 kB  Pullay stress =        0.00 kB
 VOLUME and BASIS-vectors are now :
 -----------------------------------------------------------------------------
  energy-cutoff  :      600.00
  volume of cell :     1156.51
      direct lattice vectors                 reciprocal lattice vectors
     5.007429139 -8.586123321  0.002175080     0.099843449 -0.058233499  0.018852159
     5.007429139  8.586123321  0.002175080     0.099843449  0.058233499  0.018852159
    -2.539285978 -0.000000000 13.448383498    -0.000032296  0.000000000  0.074352281
  length of vectors
     9.939610907  9.939610907 13.686014467     0.117112162  0.117112162  0.074352288

VASP's OUTCAR for Cs4Re6S13, relaxed in r2SCAN+rVV10
  FREE ENERGIE OF THE ION-ELECTRON SYSTEM (eV)
  ---------------------------------------------------
  free  energy   TOTEN  =     -1102.49216945 eV
  energy  without entropy=    -1102.49216945  energy(sigma->0) =    -1102.49216945
  in kB      -1.41379    -1.41623    -1.35777     0.00000    -0.00000    -0.14061
  external pressure =       -1.40 kB  Pullay stress =        0.00 kB
 VOLUME and BASIS-vectors are now :
 -----------------------------------------------------------------------------
  energy-cutoff  :      600.00
  volume of cell :     1143.86
      direct lattice vectors                 reciprocal lattice vectors
     4.986271064 -8.567862242  0.003060730     0.100263644 -0.058357614  0.019044738
     4.986271064  8.567862242  0.003060730     0.100263644  0.058357614  0.019044738
    -2.542589637  0.000000000 13.385813396    -0.000045852 -0.000000000  0.074697248
  length of vectors
     9.913181723  9.913181723 13.625151828     0.117563224  0.117563224  0.074697262
